# Inelastic neutron scattering: Mg5Sn4O2F14, polymorph S58

The nominal charges in Mg5Sn4O2F14 are Mg +2, Sn +2, O -2 and F -1.

Inelastic neutron scattering of polymorph S58: peaks of a powder's coherent one-phonon spectrum at 20 K, from the learned potential's phonons, averaged over Q from 2 to 10 1/Å
Polymorph S58's values are those of ordering S58 (P1, 25 atoms) alone. It stands for 100% of the weight at 300 K, which is its own and that of any other orderings that weren't calculated and are assigned to it. It is periodic, so disorder among the sites isn't included.
A peak is a bin, 1.01 meV wide, that stands over three combined standard errors above the dip between it and any higher one. The search starts after the first bin that lies wholly above 0.1 THz, and at most the ten highest are listed.
| Energy (meV) | THz | S (fm² per meV and atom) | Standard error of S over ten batches of directions |
| --- | --- | --- | --- |
| 9.6 | 2.33 | 0.1155 | ±0.0024 |
| 12.7 | 3.06 | 0.1150 | ±0.0026 |
| 16.7 | 4.04 | 0.1073 | ±0.0015 |
| 18.8 | 4.53 | 0.1001 | ±0.0028 |
| 25.8 | 6.25 | 0.0774 | ±0.0010 |
| 34.0 | 8.21 | 0.0643 | ±0.0013 |
| 38.0 | 9.19 | 0.0402 | ±0.0009 |
| 41.1 | 9.93 | 0.0405 | ±0.0008 |
| 44.1 | 10.66 | 0.0415 | ±0.0008 |
| 49.2 | 11.89 | 0.0349 | ±0.0007 |

Limits and warnings
The bars cover the sampling alone. Incoherent scattering, absorption, scattering by several phonons and the modes' widths are left out, as is which Q and E an instrument can reach.
With the force constants interpolated between the supercell's own wave vectors, S58 has imaginary modes down to 0.41i THz, which are left out of any sum that meets them. At q = (−1/21, −1/21, −1/7) in the conventional cell's reciprocal axes, interpolation gives 0.41i THz, and a supercell that holds that wave vector gives 0.36 THz. So that mode is an artefact of the interpolation. False softness tends to overstate the atoms' thermal motion, and makes other values that hang on the lowest modes less sure.
For Mg in S58 40% of the rms force isn't harmonic at 600 K, so that element's motion is rough from there.
No separate long-range electric term is added to the phonons, so the splitting of longitudinal from transverse optical modes is missing at Γ and rough near it.

Wall time and hardware
The phonons, the pair distributions and the neutron spectra together, in the learned potential, for S58 (25 atoms in the cell): 43 s on one H100 and 20 CPU cores, both shared with up to five other calculations.
